# A search for the first reaction for S1: EuAs3W3O18

Its self-consistent runs, the preliminary ones and those for corrections included. Energies and band edges depend on the program, functional, cutoff and k-points. VASP's pressures are less well converged than its energies
| Program | Functional | Cutoff (eV) | Cell | Å³/atom | k-points | Energy (eV) | Pressure (GPa) | Largest force (eV/Å) |
| --- | --- | --- | --- | --- | --- | --- | --- | --- |
| VASP | r2scan+rvv10 (spin) | 500 | As8O20 | 12.287 | 9 | −264.60249 |  | 0.0824 |
| VASP | r2scan+rvv10 | 600 | As8O20 | 12.138 | 6 | −264.63258 | −0.054 | 0.0322 |
| VASP | r2scan+rvv10 | 600 | As8O20 | 12.138 | 18 | −264.64078 | −0.042 | 0.0330 |
| VASP | r2scan+rvv10 (spin) | 500 | W8O24 | 13.453 | 10 | −637.95511 |  | 0.4422 |
| VASP | r2scan+rvv10 | 600 | W8O24 | 12.775 | 6 | −638.16603 | −0.126 | 0.0266 |
| VASP | r2scan+rvv10 | 600 | W8O24 | 12.775 | 26 | −638.22359 | −0.136 | 0.0667 |
| VASP | r2scan+rvv10 (spin) | 500 | Eu2As2O8 | 12.292 | 8 | −181.08066 |  | 0.1109 |
| VASP | r2scan+rvv10 (spin) | 600 | Eu2As2O8 | 12.089 | 8 | −181.11244 | 0.037 | 0.0014 |
| VASP | r2scan+rvv10 (spin) | 600 | Eu2As2O8 | 12.089 | 36 | −181.11246 | −0.032 | 0.0011 |
| VASP | r2scan+rvv10 (spin) | 500 | Eu2As2O8 | 12.089 | 14 | −181.10155 |  | 0.0090 |
| VASP | r2scan+rvv10 (spin) | 500 | Eu2As2O8 | 12.089 | 14 | −181.10125 |  | 0.0091 |
| VASP | r2scan+rvv10 (spin) | 500 | Eu4As4O16 | 12.089 | 20 | −362.19256 |  | 0.0224 |
| VASP | r2scan+rvv10 (spin) | 500 | Eu2As2O8 | 12.089 | 16 | −181.10301 |  | 0.0089 |
| VASP | r2scan+rvv10 (spin) | 600 | Eu2As2O8 | 12.089 | 26 | −181.11252 | −0.092 | 0.0041 |
| VASP | r2scan+rvv10 (spin) | 500 | F4 | 16.223 | 26 | −11.47967 |  | 0.2208 |
| VASP | r2scan+rvv10 | 600 | F4 | 12.840 | 18 | −11.53380 | 0.093 | 0.0359 |
| VASP | r2scan+rvv10 | 600 | F4 | 13.052 | 21 | −11.53625 | −0.015 | 0.0032 |
| VASP | r2scan+rvv10 | 600 | F4 | 13.052 | 105 | −11.53614 | −0.110 | 0.0033 |
| VASP | r2scan+rvv10 (spin) | 500 | Mg2F4 | 10.788 | 20 | −42.61829 |  | 0.0567 |
| VASP | r2scan+rvv10 | 600 | Mg2F4 | 10.663 | 16 | −42.62235 | −0.072 | 0.0026 |
| VASP | r2scan+rvv10 | 600 | Mg2F4 | 10.663 | 63 | −42.62247 | −0.071 | 0.0030 |
| VASP | r2scan+rvv10 (spin) | 500 | Mg2F4 | 10.794 | 15 | −42.63151 |  | 0.0286 |
| VASP | r2scan+rvv10 | 600 | Mg2F4 | 10.663 | 12 | −42.62252 | −0.068 | 0.0003 |
| VASP | r2scan+rvv10 | 600 | Mg2F4 | 10.663 | 42 | −42.62253 | −0.066 | 0.0005 |
| VASP | r2scan+rvv10 (spin) | 500 | Mg4F8 | 10.657 | 12 | −85.18951 |  | 0.0199 |
| VASP | r2scan+rvv10 | 600 | Mg4F8 | 10.514 | 12 | −85.16950 | −0.092 | 0.0021 |
| VASP | r2scan+rvv10 | 600 | Mg4F8 | 10.514 | 39 | −85.16970 | −0.090 | 0.0026 |
| VASP | r2scan+rvv10 (spin) | 500 | Eu6F18 | 12.187 | 6 | −381.53102 |  | 0.1074 |
| VASP | r2scan+rvv10 (spin) | 600 | Eu6F18 | 12.052 | 6 | −381.58598 | 0.113 | 0.0043 |
| VASP | r2scan+rvv10 (spin) | 600 | Eu6F18 | 12.052 | 28 | −381.58527 | 0.501 | 0.0036 |
| VASP | r2scan+rvv10 (spin) | 500 | Eu6F18 | 12.052 | 12 | −381.55747 |  | 0.0350 |
| VASP | r2scan+rvv10 (spin) | 500 | Eu6F18 | 12.052 | 12 | −381.60171 |  | 0.0381 |
| VASP | r2scan+rvv10 (spin) | 500 | Eu6F18 | 12.052 | 21 | −381.57571 |  | 0.0366 |
| VASP | r2scan+rvv10 (spin) | 600 | Eu6F18 | 12.052 | 15 | −381.58538 | −0.062 | 0.0046 |
| VASP | r2scan+rvv10 (spin) | 500 | Mg1As2O6 | 10.004 | 13 | −83.74106 |  | 0.0653 |
| VASP | r2scan+rvv10 | 600 | Mg1As2O6 | 9.855 | 13 | −83.75743 | −0.019 | 0.0128 |
| VASP | r2scan+rvv10 | 600 | Mg1As2O6 | 9.855 | 44 | −83.75799 | −0.015 | 0.0131 |
| VASP | r2scan+rvv10 (spin) | 500 | Eu6F18 | 12.192 | 6 | −381.52858 |  | 0.1277 |
| VASP | r2scan+rvv10 (spin) | 600 | Eu6F18 | 12.068 | 6 | −381.59430 | −0.034 | 0.0031 |
| VASP | r2scan+rvv10 (spin) | 600 | Eu6F18 | 12.068 | 24 | −381.59444 | −0.050 | 0.0037 |
| VASP | r2scan+rvv10 (spin) | 500 | Eu6F18 | 12.068 | 12 | −381.55569 |  | 0.0264 |
| VASP | r2scan+rvv10 (spin) | 500 | Eu6F18 | 12.068 | 12 | −381.60047 |  | 0.0335 |
| VASP | r2scan+rvv10 (spin) | 500 | Eu6F18 | 12.068 | 19 | −381.56754 |  | 0.0256 |
| VASP | r2scan+rvv10 (spin) | 600 | Eu6F18 | 12.068 | 19 | −381.59406 | −0.058 | 0.0038 |
